# A search under pressure: GeRh8Au3

DFT here is VASP in r²SCAN+rVV10.

S1 at 5 GPa, as DFT relaxed it:
I4mm; a 3.820, b 3.820, c 93.927, α 90.0, β 90.0, γ 90.0
Ge 2a 0.000 0.000 0.097
Ge 2a 0.000 0.000 0.135
Ge 2a 0.500 0.500 0.213
Ge 2a 0.500 0.500 0.175
Rh 4b 0.500 0.000 0.154
Rh 2a 0.500 0.500 0.094
Rh 4b 0.000 0.500 0.431
Rh 4b 0.500 0.000 0.115
Rh 2a 0.000 0.000 0.174
Rh 4b 0.000 0.500 0.392
Rh 2a 0.500 0.500 0.332
Rh 4b 0.000 0.500 0.273
Rh 2a 0.500 0.500 0.372
Rh 4b 0.000 0.500 0.312
Rh 2a 0.500 0.500 0.253
Rh 4b 0.000 0.500 0.194
Rh 4b 0.000 0.500 0.352
Rh 2a 0.500 0.500 0.293
Rh 4b 0.000 0.500 0.233
Rh 2a 0.500 0.500 0.412
Rh 2a 0.500 0.500 0.135
Rh 2a 0.000 0.000 0.332
Rh 2a 0.000 0.000 0.214
Rh 2a 0.000 0.000 0.372
Rh 2a 0.000 0.000 0.253
Rh 2a 0.000 0.000 0.293
Rh 2a 0.000 0.000 0.412
Au 4b 0.500 0.000 0.024
Au 2a 0.500 0.500 0.453
Au 2a 0.000 0.000 0.000
Au 2a 0.000 0.000 0.048
Au 4b 0.000 0.500 0.477
Au 4b 0.500 0.000 0.072
Au 2a 0.000 0.000 0.453
Au 2a 0.500 0.500 0.001
Au 2a 0.500 0.500 0.049
Ge has 8 or 12 neighbours at 2.56–2.72 Å; Rh has 12 neighbours at 2.56–2.83 Å; Au has 12 neighbours at 2.70–3.03 Å.

VASP's OSZICAR for S1 at 5 GPa, and the stress from its OUTCAR, to which the script adds a correction for the finite basis (the Pulay stress):
       N       E                     dE             d eps       ncg     rms          rms(c)
DAV:   1    -0.333912347755E+04   -0.33391E+04   -0.28728E+03 43905   0.436E+02    0.144E+03
DAV:   2    -0.260508817298E+04    0.73404E+03   -0.95316E+03 41025   0.256E+02    0.970E+02
DAV:   3    -0.201582589759E+04    0.58926E+03   -0.96378E+03 40215   0.324E+02    0.294E+02
DAV:   4    -0.192322455538E+04    0.92601E+02   -0.70429E+03 39045   0.379E+02    0.196E+03
DAV:   5    -0.236088885237E+04   -0.43766E+03   -0.42224E+03 43515   0.188E+02    0.716E+02
DAV:   6    -0.143995224529E+04    0.92094E+03   -0.19470E+03 40425   0.162E+02    0.666E+02
DAV:   7    -0.148267140554E+04   -0.42719E+02   -0.96104E+02 42285   0.118E+02    0.603E+02
DAV:   8    -0.140805731176E+04    0.74614E+02   -0.31872E+02 42030   0.607E+01    0.635E+02
DAV:   9    -0.141058315845E+04   -0.25258E+01   -0.64197E+01 42345   0.258E+01    0.613E+02
DAV:  10    -0.140428499470E+04    0.62982E+01   -0.34982E+01 36675   0.270E+01    0.566E+02
DAV:  11    -0.139232737370E+04    0.11958E+02   -0.26395E+01 40935   0.139E+01    0.533E+02
DAV:  12    -0.140315516362E+04   -0.10828E+02   -0.16765E+01 38610   0.199E+01    0.498E+02
DAV:  13    -0.140834816547E+04   -0.51930E+01   -0.90761E+00 41520   0.885E+00    0.531E+02
DAV:  14    -0.141245756042E+04   -0.41094E+01   -0.47437E+01 40260   0.303E+01    0.297E+02
DAV:  15    -0.140127387561E+04    0.11184E+02   -0.12889E+01 42435   0.152E+01    0.210E+02
DAV:  16    -0.140972297380E+04   -0.84491E+01   -0.34977E+01 40230   0.265E+01    0.639E+01
DAV:  17    -0.140168101846E+04    0.80420E+01   -0.93733E+00 41160   0.121E+01    0.595E+01
DAV:  18    -0.140467573224E+04   -0.29947E+01   -0.12107E+01 38835   0.143E+01    0.787E+01
DAV:  19    -0.140348820976E+04    0.11875E+01   -0.10295E+01 40575   0.119E+01    0.127E+02
DAV:  20    -0.139593657337E+04    0.75516E+01   -0.10125E+01 39810   0.116E+01    0.139E+02
DAV:  21    -0.139386786113E+04    0.20687E+01   -0.62916E+00 40440   0.103E+01    0.139E+02
DAV:  22    -0.138959061045E+04    0.42773E+01   -0.54152E+00 39195   0.101E+01    0.980E+01
DAV:  23    -0.138654503482E+04    0.30456E+01   -0.51974E+00 40365   0.960E+00    0.726E+01
DAV:  24    -0.138494808626E+04    0.15969E+01   -0.29026E+00 41340   0.670E+00    0.515E+01
DAV:  25    -0.138455814670E+04    0.38994E+00   -0.10349E+00 40155   0.526E+00    0.394E+01
DAV:  26    -0.138448572686E+04    0.72420E-01   -0.52506E-01 33645   0.404E+00    0.374E+01
DAV:  27    -0.138435829420E+04    0.12743E+00   -0.18350E-01 40455   0.202E+00    0.340E+01
DAV:  28    -0.138450778496E+04   -0.14949E+00   -0.11063E-01 36840   0.211E+00    0.370E+01
DAV:  29    -0.138418129922E+04    0.32649E+00   -0.39816E-01 41175   0.282E+00    0.191E+01
DAV:  30    -0.138389678749E+04    0.28451E+00   -0.10656E+00 41460   0.360E+00    0.138E+01
DAV:  31    -0.138373972980E+04    0.15706E+00   -0.47057E-01 40005   0.367E+00    0.596E+00
DAV:  32    -0.138373300012E+04    0.67297E-02   -0.19135E-01 40395   0.210E+00    0.472E+00
DAV:  33    -0.138369381766E+04    0.39182E-01   -0.69200E-02 32490   0.152E+00    0.378E+00
DAV:  34    -0.138369050939E+04    0.33083E-02   -0.66106E-02 35295   0.148E+00    0.394E+00
DAV:  35    -0.138366660269E+04    0.23907E-01   -0.21707E-02 42750   0.679E-01    0.349E+00
DAV:  36    -0.138362450417E+04    0.42099E-01   -0.49645E-02 39030   0.961E-01    0.236E+00
DAV:  37    -0.138361056578E+04    0.13938E-01   -0.28732E-02 40380   0.929E-01    0.255E+00
DAV:  38    -0.138359908789E+04    0.11478E-01   -0.20409E-02 39510   0.691E-01    0.178E+00
DAV:  39    -0.138359741676E+04    0.16711E-02   -0.59816E-03 39870   0.355E-01    0.154E+00
DAV:  40    -0.138359720625E+04    0.21052E-03   -0.46842E-03 38220   0.466E-01    0.136E+00
DAV:  41    -0.138359633984E+04    0.86641E-03   -0.18828E-03 34050   0.266E-01    0.127E+00
DAV:  42    -0.138359554433E+04    0.79551E-03   -0.56097E-03 38220   0.362E-01    0.113E+00
DAV:  43    -0.138359444775E+04    0.10966E-02   -0.23083E-03 39825   0.228E-01    0.116E+00
DAV:  44    -0.138359437325E+04    0.74496E-04   -0.72389E-04 33405   0.148E-01    0.115E+00
DAV:  45    -0.138359411075E+04    0.26250E-03   -0.40718E-04 35100   0.130E-01    0.112E+00
DAV:  46    -0.138359371384E+04    0.39691E-03   -0.83043E-04 35685   0.161E-01    0.137E+00
DAV:  47    -0.138360971602E+04   -0.16002E-01   -0.28734E-02 38985   0.999E-01    0.168E+00
DAV:  48    -0.138359668787E+04    0.13028E-01   -0.11029E-02 39105   0.608E-01    0.964E-01
DAV:  49    -0.138359530097E+04    0.13869E-02   -0.45209E-03 37800   0.394E-01    0.628E-01
DAV:  50    -0.138359417670E+04    0.11243E-02   -0.25217E-03 37590   0.267E-01    0.392E-01
DAV:  51    -0.138359385965E+04    0.31705E-03   -0.79787E-04 40425   0.141E-01    0.278E-01
DAV:  52    -0.138359375183E+04    0.10782E-03   -0.59006E-04 35895   0.146E-01    0.203E-01
DAV:  53    -0.138359369291E+04    0.58916E-04   -0.35051E-04 31560   0.956E-02    0.157E-01
DAV:  54    -0.138359360012E+04    0.92791E-04   -0.15795E-04 27495   0.772E-02    0.922E-02
DAV:  55    -0.138359359735E+04    0.27698E-05   -0.72829E-05 21795   0.494E-02
   1 F= -.13835936E+04 E0= -.13835004E+04  d E =-.186481E+00
  in kB      43.74105    43.74105    42.70672     0.00000     0.00000     0.00000
  external pressure =       43.40 kB  Pullay stress =        0.00 kB

S3 at 5 GPa, as DFT relaxed it:
P4mm; a 3.824, b 3.824, c 46.860, α 90.0, β 90.0, γ 90.0
Ge 1a 0.000 0.000 0.766
Ge 1a 0.000 0.000 0.691
Ge 1a 0.000 0.000 0.137
Ge 1b 0.500 0.500 0.611
Rh 2c 0.500 0.000 0.573
Rh 2c 0.500 0.000 0.651
Rh 1a 0.000 0.000 0.533
Rh 2c 0.500 0.000 0.730
Rh 1a 0.000 0.000 0.613
Rh 1a 0.000 0.000 0.454
Rh 2c 0.500 0.000 0.335
Rh 1a 0.000 0.000 0.216
Rh 2c 0.500 0.000 0.099
Rh 2c 0.500 0.000 0.414
Rh 1a 0.000 0.000 0.295
Rh 2c 0.500 0.000 0.176
Rh 1a 0.000 0.000 0.374
Rh 2c 0.500 0.000 0.255
Rh 2c 0.500 0.000 0.494
Rh 1b 0.500 0.500 0.690
Rh 1b 0.500 0.500 0.772
Rh 1b 0.500 0.500 0.533
Rh 1b 0.500 0.500 0.454
Rh 1b 0.500 0.500 0.216
Rh 1b 0.500 0.500 0.295
Rh 1b 0.500 0.500 0.375
Rh 1b 0.500 0.500 0.137
Au 1b 0.500 0.500 0.959
Au 2c 0.000 0.500 0.912
Au 2c 0.500 0.000 0.816
Au 1b 0.500 0.500 0.863
Au 2c 0.000 0.500 0.007
Au 1a 0.000 0.000 0.055
Au 1a 0.000 0.000 0.960
Au 1a 0.000 0.000 0.865
Au 1b 0.500 0.500 0.055
Ge has 8 or 12 neighbours at 2.56–2.72 Å; Rh has 12 neighbours at 2.56–2.83 Å; Au has 12 neighbours at 2.70–3.03 Å.

VASP's OSZICAR for S3 at 5 GPa, and the stress from its OUTCAR, to which the script adds a correction for the finite basis (the Pulay stress):
DAV:   7    -0.149806388638E+04   -0.32750E+02   -0.28172E+02 22740   0.105E+02    0.173E+02
DAV:   8    -0.148890504998E+04    0.91588E+01   -0.17057E+02 25720   0.448E+01    0.165E+02
DAV:   9    -0.151526281366E+04   -0.26358E+02   -0.38018E+01 25200   0.173E+01    0.174E+02
DAV:  10    -0.151863770711E+04   -0.33749E+01   -0.64962E+00 25150   0.781E+00    0.174E+02
DAV:  11    -0.151505982178E+04    0.35779E+01   -0.20958E+00 26130   0.350E+00    0.172E+02
DAV:  12    -0.151894426047E+04   -0.38844E+01   -0.29682E+00 24710   0.426E+00    0.173E+02
DAV:  13    -0.146633422527E+04    0.52610E+02   -0.34938E+01 22760   0.260E+01    0.146E+02
DAV:  14    -0.144041145823E+04    0.25923E+02   -0.39308E+01 23970   0.266E+01    0.132E+02
DAV:  15    -0.141826482484E+04    0.22147E+02   -0.44683E+01 23500   0.325E+01    0.101E+02
DAV:  16    -0.139935789410E+04    0.18907E+02   -0.44552E+01 23990   0.316E+01    0.724E+01
DAV:  17    -0.139338507874E+04    0.59728E+01   -0.31443E+01 21760   0.266E+01    0.720E+01
DAV:  18    -0.139089421853E+04    0.24909E+01   -0.10160E+01 21080   0.193E+01    0.632E+01
DAV:  19    -0.138929304980E+04    0.16012E+01   -0.54302E+00 23160   0.106E+01    0.630E+01
DAV:  20    -0.138898338210E+04    0.30967E+00   -0.28026E+00 21990   0.803E+00    0.594E+01
DAV:  21    -0.138764568650E+04    0.13377E+01   -0.34581E+00 22420   0.106E+01    0.500E+01
DAV:  22    -0.138556464563E+04    0.20810E+01   -0.39613E+00 23480   0.969E+00    0.416E+01
DAV:  23    -0.138819342195E+04   -0.26288E+01   -0.72884E+00 21630   0.152E+01    0.359E+01
DAV:  24    -0.138721486330E+04    0.97856E+00   -0.21619E+00 25080   0.493E+00    0.350E+01
DAV:  25    -0.138778390201E+04   -0.56904E+00   -0.23742E-01 22610   0.265E+00    0.330E+01
DAV:  26    -0.138741881318E+04    0.36509E+00   -0.16283E-01 21360   0.215E+00    0.314E+01
DAV:  27    -0.138664484555E+04    0.77397E+00   -0.17309E+00 23510   0.519E+00    0.270E+01
DAV:  28    -0.138761548793E+04   -0.97064E+00   -0.34804E+00 23220   0.104E+01    0.348E+01
DAV:  29    -0.138624151734E+04    0.13740E+01   -0.18611E+00 23250   0.554E+00    0.352E+01
DAV:  30    -0.138614501557E+04    0.96502E-01   -0.32893E-01 21370   0.305E+00    0.343E+01
DAV:  31    -0.138585464979E+04    0.29037E+00   -0.12046E-01 23590   0.170E+00    0.327E+01
DAV:  32    -0.138495991922E+04    0.89473E+00   -0.65661E-01 23450   0.290E+00    0.287E+01
DAV:  33    -0.138495014637E+04    0.97728E-02   -0.14871E-01 21400   0.224E+00    0.267E+01
DAV:  34    -0.138422267653E+04    0.72747E+00   -0.15879E+00 23810   0.513E+00    0.213E+01
DAV:  35    -0.138374986513E+04    0.47281E+00   -0.64555E-01 23540   0.298E+00    0.152E+01
DAV:  36    -0.138375736454E+04   -0.74994E-02   -0.23551E-01 24680   0.230E+00    0.135E+01
DAV:  37    -0.138368824777E+04    0.69117E-01   -0.80168E-02 24330   0.139E+00    0.116E+01
DAV:  38    -0.138364501136E+04    0.43236E-01   -0.51429E-02 23420   0.113E+00    0.926E+00
DAV:  39    -0.138359695793E+04    0.48053E-01   -0.11638E-01 23480   0.171E+00    0.630E+00
DAV:  40    -0.138361496343E+04   -0.18006E-01   -0.10349E-01 23340   0.227E+00    0.466E+00
DAV:  41    -0.138359016417E+04    0.24799E-01   -0.67527E-02 24430   0.145E+00    0.360E+00
DAV:  42    -0.138359496122E+04   -0.47970E-02   -0.18897E-02 23390   0.808E-01    0.332E+00
DAV:  43    -0.138359425980E+04    0.70141E-03   -0.77005E-03 21980   0.553E-01    0.307E+00
DAV:  44    -0.138357962377E+04    0.14636E-01   -0.18527E-02 22320   0.847E-01    0.203E+00
DAV:  45    -0.138358240033E+04   -0.27766E-02   -0.12931E-02 22250   0.581E-01    0.212E+00
DAV:  46    -0.138358095491E+04    0.14454E-02   -0.37669E-03 19730   0.357E-01    0.211E+00
DAV:  47    -0.138358664403E+04   -0.56891E-02   -0.33335E-02 22380   0.703E-01    0.384E+00
DAV:  48    -0.138358966724E+04   -0.30232E-02   -0.11017E-02 21060   0.481E-01    0.405E+00
DAV:  49    -0.138358783831E+04    0.18289E-02   -0.38651E-03 17850   0.406E-01    0.404E+00
DAV:  50    -0.138358956603E+04   -0.17277E-02   -0.17204E-03 22720   0.223E-01    0.406E+00
DAV:  51    -0.138359293868E+04   -0.33727E-02   -0.22601E-03 21000   0.255E-01    0.422E+00
DAV:  52    -0.138365499537E+04   -0.62057E-01   -0.17347E-01 22640   0.222E+00    0.395E+00
DAV:  53    -0.138363905258E+04    0.15943E-01   -0.35850E-02 24190   0.817E-01    0.335E+00
DAV:  54    -0.138358257636E+04    0.56476E-01   -0.54221E-02 23100   0.135E+00    0.164E+00
DAV:  55    -0.138358036103E+04    0.22153E-02   -0.22783E-02 24020   0.751E-01    0.122E+00
DAV:  56    -0.138358095789E+04   -0.59686E-03   -0.59911E-03 20960   0.558E-01    0.118E+00
DAV:  57    -0.138357547675E+04    0.54811E-02   -0.27035E-02 23110   0.104E+00    0.909E-01
DAV:  58    -0.138357467170E+04    0.80505E-03   -0.60428E-03 22510   0.449E-01    0.760E-01
DAV:  59    -0.138357421106E+04    0.46065E-03   -0.17589E-03 22300   0.266E-01    0.647E-01
DAV:  60    -0.138357345914E+04    0.75191E-03   -0.11077E-03 21510   0.235E-01    0.482E-01
DAV:  61    -0.138357313035E+04    0.32880E-03   -0.10341E-03 22100   0.208E-01    0.336E-01
DAV:  62    -0.138357306233E+04    0.68020E-04   -0.84903E-04 21300   0.192E-01    0.283E-01
DAV:  63    -0.138357289084E+04    0.17148E-03   -0.48744E-04 18170   0.160E-01    0.220E-01
DAV:  64    -0.138357285060E+04    0.40247E-04   -0.21909E-04 18470   0.884E-02    0.167E-01
DAV:  65    -0.138357285236E+04   -0.17609E-05   -0.58019E-05 11310   0.425E-02
   1 F= -.13835729E+04 E0= -.13834817E+04  d E =-.182334E+00
  in kB      41.78383    41.78383    41.91482     0.00000     0.00000     0.00000
  external pressure =       41.83 kB  Pullay stress =        0.00 kB

GeRh2 at 5 GPa, as DFT relaxed it:
Pnma; a 5.398, b 3.983, c 7.540, α 90.0, β 90.0, γ 90.0
Ge 4c 0.789 0.250 0.603
Rh 4c 0.470 0.250 0.206
Rh 4c 0.337 0.250 0.570
Ge has 9 neighbours at 2.46–2.83 Å; Rh has 12 or 13 neighbours at 2.46–2.87 Å.

VASP's OSZICAR for GeRh2 at 5 GPa, and the stress from its OUTCAR, to which the script adds a correction for the finite basis (the Pulay stress):
       N       E                     dE             d eps       ncg     rms          rms(c)
DAV:   1    -0.243168646895E+03   -0.24317E+03   -0.25609E+00 17396   0.144E+01    0.199E+00
DAV:   2    -0.243163288972E+03    0.53579E-02   -0.27765E-01 22800   0.630E+00    0.135E+00
DAV:   3    -0.243161418929E+03    0.18700E-02   -0.36042E-02 21736   0.313E+00    0.108E+00
DAV:   4    -0.243158611283E+03    0.28076E-02   -0.85867E-03 20184   0.160E+00    0.835E-01
DAV:   5    -0.243158337228E+03    0.27406E-03   -0.51541E-03 19240   0.868E-01    0.204E-01
DAV:   6    -0.243158454663E+03   -0.11744E-03   -0.96226E-04 21135   0.335E-01    0.101E-01
DAV:   7    -0.243158470725E+03   -0.16062E-04   -0.10848E-04 21088   0.809E-02    0.345E-02
DAV:   8    -0.243158477302E+03   -0.65775E-05   -0.10452E-05 10415   0.308E-02    0.663E-03
DAV:   9    -0.243158477549E+03   -0.24628E-06   -0.37102E-06  8400   0.195E-02
   1 F= -.24315848E+03 E0= -.24313593E+03  d E =-.450992E-01
  in kB      40.64367    39.02657    39.02396    -0.00000     0.00000     0.00000
  external pressure =       39.56 kB  Pullay stress =        0.00 kB

Au at 5 GPa, as DFT relaxed it:
Fm-3m; a 4.064, b 4.064, c 4.064, α 90.0, β 90.0, γ 90.0
Au 4a 0.000 0.000 0.000
Au has 12 neighbours at 2.87 Å.

VASP's OSZICAR for Au at 5 GPa, and the stress from its OUTCAR, to which the script adds a correction for the finite basis (the Pulay stress):
       N       E                     dE             d eps       ncg     rms          rms(c)
DAV:   1    -0.494331316388E+02   -0.49433E+02   -0.59745E-01  8000   0.126E+01    0.529E+00
DAV:   2    -0.494203692540E+02    0.12762E-01   -0.84500E-03  7872   0.175E+00    0.350E+00
DAV:   3    -0.494197225614E+02    0.64669E-03   -0.33670E-03  7928   0.841E-01    0.622E-01
DAV:   4    -0.494196014255E+02    0.12114E-03   -0.27904E-04  7480   0.449E-01    0.304E-02
DAV:   5    -0.494196110463E+02   -0.96208E-05   -0.14179E-05  6632   0.372E-02    0.183E-02
DAV:   6    -0.494196132020E+02   -0.21557E-05   -0.34320E-07  6336   0.140E-02    0.120E-03
DAV:   7    -0.494196132735E+02   -0.71549E-07   -0.80519E-08  3712   0.278E-03
   1 F= -.49419613E+02 E0= -.49419135E+02  d E =-.956797E-03
  in kB      50.73149    50.73149    50.73149     0.00000    -0.00000     0.00000
  external pressure =       50.73 kB  Pullay stress =        0.00 kB

Rh at 5 GPa, as DFT relaxed it:
Fm-3m; a 3.768, b 3.768, c 3.768, α 90.0, β 90.0, γ 90.0
Rh 4a 0.000 0.000 0.000
Rh has 12 neighbours at 2.66 Å.

VASP's OSZICAR for Rh at 5 GPa, and the stress from its OUTCAR, to which the script adds a correction for the finite basis (the Pulay stress):
       N       E                     dE             d eps       ncg     rms          rms(c)
DAV:   1    -0.229459832325E+02   -0.22946E+02   -0.24484E-01  8704   0.780E+00    0.946E-01
DAV:   2    -0.229425946386E+02    0.33886E-02   -0.11642E-02  8848   0.170E+00    0.728E-01
DAV:   3    -0.229421872435E+02    0.40740E-03   -0.62849E-04  9248   0.289E-01    0.465E-01
DAV:   4    -0.229420115458E+02    0.17570E-03   -0.23099E-04  6896   0.198E-01    0.776E-02
DAV:   5    -0.229420138023E+02   -0.22564E-05   -0.61356E-06  8960   0.229E-02    0.286E-02
DAV:   6    -0.229420181565E+02   -0.43542E-05   -0.29543E-06  6976   0.120E-02    0.805E-03
DAV:   7    -0.229420180779E+02    0.78593E-07   -0.54695E-08  5448   0.220E-03
   1 F= -.22942018E+02 E0= -.22939023E+02  d E =-.598987E-02
  in kB      39.66579    39.66579    39.66579     0.00000    -0.00000     0.00000
  external pressure =       39.67 kB  Pullay stress =        0.00 kB
